# Self-consistent phonons for F3-1: Ti2Si3Se9O

Its self-consistent runs, the preliminary ones and those for corrections included. Energies and band edges depend on the cutoff and k-points, and different programs and functionals share no zero. A gap that is reported also takes in k-points off these meshes
| Program | Functional | Cutoff (eV) | Cell | Å³/atom | k-points | Energy (eV) | Band edges on its mesh (eV) | Pressure (GPa) | Largest force (eV/Å) |
| --- | --- | --- | --- | --- | --- | --- | --- | --- | --- |
| Our DFT code | r2scan+rvv10 | 500 | Ti2Si3O1Se9 | 24.146 | 14 | −56795.03688 | 6.6567 7.0389 | −0.104 | 0.0356 |
| Our DFT code | r2scan+rvv10 | 500 | Ti2Si3O1Se9 | 24.081 | 20 | −56795.03724 | 6.7190 7.0561 | 0.001 | 0.0014 |
| Our DFT code | r2scan+rvv10 | 500 | Ti2Si3O1Se9 | 24.081 | 54 | −56795.03883 | 6.7189 7.0479 | −0.001 | 0.0028 |
| Our DFT code | r2scan+rvv10 | 500 | Ti2Si3O1Se9 | 24.081 | 43 | −56795.03866 | 6.7158 7.0564 | −0.001 | 0.0023 |
| Our DFT code | r2scan+rvv10 | 500 | Ti2Si3O1Se9 | 24.081 | 36 | −56795.03895 | 6.6680 7.1041 | −0.002 | 0.0033 |
| Our DFT code | r2scan+rvv10 | 500 | Ti6Si9O3Se27 | 24.353 | 12 | −170382.59567 | 6.6972 6.9934 | −0.426 | 2.4395 |
| Our DFT code | r2scan+rvv10 | 500 | Ti6Si9O3Se27 | 24.353 | 12 | −170383.22559 | 6.6274 7.0754 | 0.679 | 2.6440 |
| Our DFT code | r2scan+rvv10 | 500 | Ti6Si9O3Se27 | 24.353 | 12 | −170382.80253 | 6.5779 6.9954 | 0.413 | 2.6154 |
| Our DFT code | r2scan+rvv10 | 500 | Ti6Si9O3Se27 | 24.353 | 12 | −170383.26409 | 6.5128 7.0312 | −0.279 | 3.0994 |
| Our DFT code | r2scan+rvv10 | 500 | Ti6Si9O3Se27 | 24.353 | 12 | −170382.89245 | 6.5708 7.0072 | 0.177 | 2.3995 |
| Our DFT code | r2scan+rvv10 | 500 | Ti6Si9O3Se27 | 24.353 | 12 | −170382.67059 | 6.5255 6.9310 | −0.331 | 2.6120 |
| Our DFT code | r2scan+rvv10 | 500 | Ti6Si9O3Se27 | 24.353 | 12 | −170382.74912 | 6.5908 6.9391 | −0.813 | 2.7628 |
| Our DFT code | r2scan+rvv10 | 500 | Ti6Si9O3Se27 | 24.353 | 12 | −170382.88568 | 6.3651 6.9024 | −0.639 | 2.5788 |
| Our DFT code | r2scan+rvv10 | 500 | Ti6Si9O3Se27 | 24.353 | 12 | −170383.35358 | 6.4952 7.0738 | 0.310 | 1.8897 |
| Our DFT code | r2scan+rvv10 | 500 | Ti6Si9O3Se27 | 24.353 | 12 | −170383.09557 | 6.6247 7.0299 | −0.961 | 1.7570 |
| Our DFT code | r2scan+rvv10 | 500 | Ti6Si9O3Se27 | 24.353 | 12 | −170383.34232 | 6.6716 6.9132 | −0.258 | 2.2420 |
| Our DFT code | r2scan+rvv10 | 500 | Ti6Si9O3Se27 | 24.353 | 12 | −170383.21932 | 6.4153 7.0643 | −0.145 | 2.2288 |
| Our DFT code | r2scan+rvv10 | 500 | Ti6Si9O3Se27 | 24.353 | 12 | −170382.61733 | 6.6274 6.9691 | 0.451 | 2.8706 |
| Our DFT code | r2scan+rvv10 | 500 | Ti6Si9O3Se27 | 24.353 | 12 | −170382.75118 | 6.6314 7.0419 | −0.254 | 2.1090 |
